# Phonons of InAgI4 in DFT: LiInAgAuI6

Calculated with VASP (r²SCAN+rVV10) and phonopy.

## The displacements

| Run | Atom | Displacement (Å) | Energy above the undisplaced cell (meV) | Restoring force over displacement (eV/Å²) | Electronic steps |
| --- | --- | --- | --- | --- | --- |
| 1 | Ag 1 | 0.0162 −0.0054 0.0104 | 0.52 | 2.566 | 12 |
| 2 | In 6 | 0.0162 −0.0054 0.0104 | 1.67 | 8.363 | 28 |
| 3 | I 11 | 0.0162 −0.0054 0.0104 | 0.87 | 4.154 | 16 |
| 4 | I 11 | −0.0054 −0.0162 0.0104 | 0.36 | 1.440 | 12 |
| 5 | I 11 | −0.0054 −0.0162 −0.0104 | 1.35 | 6.382 | 40 |
| 6 | Ag 1 | −0.0162 0.0054 −0.0104 | 0.51 | 2.418 | 15 |
| 7 | In 6 | −0.0162 0.0054 −0.0104 | 1.65 | 8.087 | 31 |
| 8 | I 11 | −0.0162 0.0054 −0.0104 | 0.85 | 4.146 | 12 |
| 9 | I 11 | 0.0054 0.0162 −0.0104 | 0.27 | 1.440 | 21 |
| 10 | I 11 | 0.0054 0.0162 0.0104 | 1.33 | 6.676 | 42 |

## The run that the report quotes

```
DAV:  22    -0.706908005139E+03    0.13986E-02   -0.97753E-04  5544   0.347E-01    0.523E-01
DAV:  23    -0.706907594403E+03    0.41074E-03   -0.16785E-03  5304   0.216E-01    0.392E-01
DAV:  24    -0.706906967637E+03    0.62677E-03   -0.69731E-04  5512   0.345E-01    0.280E-01
DAV:  25    -0.706906900374E+03    0.67262E-04   -0.16806E-03  5336   0.232E-01    0.145E-01
DAV:  26    -0.706906903622E+03   -0.32479E-05   -0.10872E-04  5712   0.828E-02    0.114E-01
DAV:  27    -0.706906898287E+03    0.53354E-05   -0.22885E-05  4224   0.347E-02    0.966E-02
DAV:  28    -0.706906898576E+03   -0.28917E-06   -0.77559E-06  3640   0.222E-02
   1 F= -.70690690E+03 E0= -.70690690E+03  d E =-.237803E-26
```

```
  FREE ENERGIE OF THE ION-ELECTRON SYSTEM (eV)
  ---------------------------------------------------
  free  energy   TOTEN  =      -706.90689858 eV

  energy  without entropy=     -706.90689858  energy(sigma->0) =     -706.90689858
 POSITION                                       TOTAL-FORCE (eV/Angst)
 -----------------------------------------------------------------------------------
      0.00000     -0.00000      0.00000         0.005873      0.005026      0.006362
      0.00000    -12.60635     -0.00000         0.001653      0.001955     -0.002966
      3.15159    -15.75794      6.09483        -0.004418      0.004042      0.004594
      0.00000     -6.30318      0.00000         0.000752     -0.000362      0.000828
      3.15159     -9.45477      6.09483        -0.001359     -0.001379     -0.000678
      3.16777    -12.61175      9.15268        -0.137024      0.049728     -0.082329
     -3.15159    -12.60635     -3.04742         0.001245      0.000634      0.003021
     -0.00000    -15.75794      3.04742         0.000491     -0.002600      0.001267
      6.30318     -9.45477      3.04742         0.001980      0.000115      0.000100
     -0.00000     -9.45477      3.04742         0.003941     -0.000776     -0.001945
     -1.71799    -10.95332      1.51535        -0.001079      0.002245      0.000218
      1.43360    -14.10491      7.61019         0.051493      0.038004      0.038558
      7.73677     -7.80173      7.61019        -0.000210      0.002310     -0.001706
     -1.71799    -17.25650      1.51535         0.000974      0.002388     -0.000467
      4.58519    -10.95332      1.51535        -0.001081      0.001137     -0.001894
      4.86958    -11.10780      7.61019         0.008789      0.001505     -0.003296
      1.71799     -1.65304      1.51535        -0.001315     -0.001310     -0.002743
      1.71799    -14.25939      1.51535        -0.000783     -0.001310      0.000260
     -4.58519    -14.25939      1.51535         0.000022     -0.002803      0.000173
      1.71799     -7.95621      1.51535        -0.001432     -0.001493      0.000960
      1.65303    -10.88836     -1.51535         0.022409     -0.026015     -0.017373
      4.80462    -14.03995      4.57948         0.002838     -0.001384     -0.000628
     -1.49856    -14.03995      4.57948         0.002313     -0.000087      0.000575
      4.80462     -7.73677      4.57948         0.001660     -0.001468      0.000780
     -1.49856     -7.73677      4.57948        -0.000385     -0.000435      0.001315
      1.49855    -17.47593      4.57948        -0.002888      0.000130     -0.001511
     -1.65304     -8.02117     -1.51535        -0.002267      0.000615      0.000099
      1.49855    -11.17276      4.57948        -0.002665      0.000776      0.000842
      7.80173     -4.86958      4.57948         0.053742     -0.069943      0.057508
     -1.65304    -14.32434     -1.51535        -0.003271      0.000753      0.000076
 -----------------------------------------------------------------------------------
    total drift:                               -0.000280      0.000211      0.000287
```

## Frequencies at the wave vectors that the supercell holds, in THz

(−0.400, 0.200, −0.400): 0.69 0.72 0.83 0.92 1.02 1.20 1.33 1.44 1.58 1.71 2.90 3.18 3.38 3.42 3.98 5.25 5.48 5.49

Further known sources of error: the electrons' incomplete convergence; the form of the fit or interpolation; the phonons' missing dipole–dipole term.
